# Powder patterns and thermal motion: BaTi4Ge8, polymorph S4

DFT here is VASP in r²SCAN+rVV10.

BaTi4Ge8 is treated as an alloy, with no charges.

Conventional cell of polymorph S4 at 300 K, from DFT's static cell and the learned potential's expansion by zero-point and thermal motion together
| Space group | a (Å) | b | c | α (°) | β | γ |
| --- | --- | --- | --- | --- | --- | --- |
| Amm2 | 11.063 | 3.712 | 35.530 | 90.0 | 90.0 | 90.0 |

Its highest X-ray peaks from 2θ = 3.1° to 70°, simulated for a wavelength of 1.5406 Å and lines 0.12° wide, each given by the reflection that adds the most at its top, and how far the learned potential's own cell would shift that
| h k l | d (Å) | 2θ (°) | Peak's height (highest = 100) | Shift in 2θ (°) |
| --- | --- | --- | --- | --- |
| 0 1 9 | 2.704 | 33.10 | 47 | 0.01 |
| 3 1 3 | 2.555 | 35.10 | 48 | −0.13 |
| 3 1 5 | 2.455 | 36.57 | 100 | −0.11 |
| 3 1 7 | 2.325 | 38.69 | 61 | −0.08 |
| 3 1 9 | 2.181 | 41.37 | 70 | −0.05 |
| 0 2 0 | 1.856 | 49.04 | 48 | −0.24 |

Mean square displacements in S4 at 300 K, in the learned potential (Å²)
| Ti | Ge | Ba |
| --- | --- | --- |
| 0.0058 | 0.0074 | 0.0160 |

Limits and warnings
Texture, absorption, anomalous scattering and diffuse scattering are left out.
